# Phonons of F1 in DFT: TbPrHf2F14

Calculated with VASP (r²SCAN+rVV10) and phonopy.

## The displacements

| Run | Atom | Displacement (Å) | Energy above the undisplaced cell (meV) | Restoring force over displacement (eV/Å²) | Electronic steps |
| --- | --- | --- | --- | --- | --- |
| 1 | F 1 | 0.0105 −0.0170 0.0000 | 1.86 | 9.219 | 9 |
| 2 | F 1 | 0.0105 0.0170 0.0000 | 0.59 | 2.928 | 10 |
| 3 | F 1 | 0.0000 0.0058 0.0191 | 1.60 | 7.839 | 11 |
| 4 | F 3 | 0.0105 −0.0170 0.0000 | 0.86 | 4.028 | 9 |
| 5 | F 3 | 0.0105 0.0170 0.0000 | 2.49 | 12.071 | 11 |
| 6 | F 3 | 0.0000 0.0058 0.0191 | 0.76 | 3.665 | 11 |
| 7 | F 5 | 0.0105 −0.0170 0.0000 | 2.09 | 10.907 | 9 |
| 8 | F 5 | 0.0105 0.0170 0.0000 | 2.09 | 10.061 | 11 |
| 9 | F 5 | 0.0000 0.0058 0.0191 | 2.71 | 13.168 | 11 |
| 10 | F 7 | 0.0105 −0.0170 0.0000 | 1.83 | 9.367 | 9 |
| 11 | F 7 | 0.0105 0.0170 0.0000 | 0.48 | 2.457 | 9 |
| 12 | F 7 | 0.0000 0.0058 0.0191 | 1.34 | 6.764 | 9 |
| 13 | F 9 | 0.0105 −0.0170 0.0000 | 2.36 | 11.762 | 11 |
| 14 | F 9 | 0.0105 0.0170 0.0000 | 0.83 | 4.250 | 9 |
| 15 | F 9 | 0.0000 0.0058 0.0191 | 0.68 | 3.470 | 9 |
| 16 | F 11 | 0.0105 −0.0170 0.0000 | 0.62 | 2.810 | 11 |
| 17 | F 11 | 0.0105 0.0170 0.0000 | 1.90 | 9.463 | 10 |
| 18 | F 11 | 0.0000 0.0058 0.0191 | 1.49 | 7.520 | 10 |
| 19 | F 13 | 0.0105 −0.0170 0.0000 | 0.52 | 2.647 | 9 |
| 20 | F 13 | 0.0105 0.0170 0.0000 | 1.87 | 9.475 | 9 |
| 21 | F 13 | 0.0000 0.0058 0.0191 | 1.43 | 7.181 | 11 |
| 22 | F 15 | 0.0105 −0.0170 0.0000 | 2.49 | 12.647 | 9 |
| 23 | F 15 | 0.0105 0.0170 0.0000 | 2.22 | 11.305 | 11 |
| 24 | F 15 | 0.0000 0.0058 0.0191 | 2.24 | 11.306 | 11 |
| 25 | F 19 | 0.0105 −0.0170 0.0000 | 0.66 | 2.983 | 11 |
| 26 | F 19 | 0.0105 0.0170 0.0000 | 2.28 | 11.004 | 11 |
| 27 | F 19 | 0.0000 0.0058 0.0191 | 1.06 | 5.049 | 11 |
| 28 | F 23 | 0.0105 −0.0170 0.0000 | 2.20 | 11.024 | 11 |
| 29 | F 23 | 0.0105 0.0170 0.0000 | 0.46 | 1.947 | 9 |
| 30 | F 23 | 0.0000 0.0058 0.0191 | 1.44 | 6.867 | 9 |
| 31 | F 27 | 0.0105 −0.0170 0.0000 | 2.29 | 11.507 | 10 |
| 32 | F 27 | 0.0105 0.0170 0.0000 | 2.52 | 12.731 | 9 |
| 33 | F 27 | 0.0000 0.0058 0.0191 | 2.49 | 12.288 | 9 |
| 34 | F 33 | 0.0105 −0.0170 0.0000 | 2.11 | 10.546 | 9 |
| 35 | F 33 | 0.0105 0.0170 0.0000 | 2.00 | 9.763 | 9 |
| 36 | F 33 | 0.0000 0.0058 0.0191 | 2.63 | 13.294 | 9 |
| 37 | F 47 | 0.0105 −0.0170 0.0000 | 0.38 | 2.076 | 10 |
| 38 | F 47 | 0.0105 0.0170 0.0000 | 2.20 | 11.238 | 9 |
| 39 | F 47 | 0.0000 0.0058 0.0191 | 1.43 | 6.763 | 9 |
| 40 | F 51 | 0.0105 −0.0170 0.0000 | 2.14 | 10.853 | 10 |
| 41 | F 51 | 0.0105 0.0170 0.0000 | 0.63 | 3.375 | 9 |
| 42 | F 51 | 0.0000 0.0058 0.0191 | 1.14 | 5.512 | 9 |
| 43 | Pr 57 | 0.0105 −0.0170 0.0000 | 3.56 | 17.675 | 9 |
| 44 | Pr 57 | 0.0105 0.0170 0.0000 | 3.20 | 16.064 | 9 |
| 45 | Pr 57 | 0.0000 0.0058 0.0191 | 3.32 | 16.720 | 9 |
| 46 | Tb 61 | 0.0105 −0.0170 0.0000 | 3.27 | 16.630 | 9 |
| 47 | Tb 61 | 0.0105 0.0170 0.0000 | 3.75 | 18.697 | 9 |
| 48 | Tb 61 | 0.0000 0.0058 0.0191 | 3.05 | 15.481 | 9 |
| 49 | Hf 65 | 0.0105 −0.0170 0.0000 | 6.43 | 32.094 | 9 |
| 50 | Hf 65 | 0.0105 0.0170 0.0000 | 6.36 | 32.066 | 9 |
| 51 | Hf 65 | 0.0000 0.0058 0.0191 | 6.69 | 33.260 | 9 |
| 52 | Hf 69 | 0.0105 −0.0170 0.0000 | 6.27 | 31.629 | 9 |
| 53 | Hf 69 | 0.0105 0.0170 0.0000 | 6.47 | 32.069 | 9 |
| 54 | Hf 69 | 0.0000 0.0058 0.0191 | 6.78 | 33.117 | 9 |
| 55 | F 1 | −0.0105 0.0170 −0.0000 | 1.92 | 9.609 | 11 |
| 56 | F 1 | −0.0105 −0.0170 −0.0000 | 0.54 | 2.891 | 9 |
| 57 | F 1 | −0.0000 −0.0058 −0.0191 | 1.53 | 7.918 | 9 |
| 58 | F 3 | −0.0105 0.0170 −0.0000 | 0.83 | 4.070 | 9 |
| 59 | F 3 | −0.0105 −0.0170 −0.0000 | 2.37 | 11.966 | 11 |
| 60 | F 3 | −0.0000 −0.0058 −0.0191 | 0.73 | 3.744 | 10 |
| 61 | F 5 | −0.0105 0.0170 −0.0000 | 2.12 | 10.337 | 9 |
| 62 | F 5 | −0.0105 −0.0170 −0.0000 | 2.03 | 10.663 | 9 |
| 63 | F 5 | −0.0000 −0.0058 −0.0191 | 2.60 | 13.460 | 9 |
| 64 | F 7 | −0.0105 0.0170 −0.0000 | 1.83 | 9.028 | 10 |
| 65 | F 7 | −0.0105 −0.0170 −0.0000 | 0.50 | 2.554 | 11 |
| 66 | F 7 | −0.0000 −0.0058 −0.0191 | 1.42 | 7.053 | 11 |
| 67 | F 9 | −0.0105 0.0170 −0.0000 | 2.45 | 12.275 | 11 |
| 68 | F 9 | −0.0105 −0.0170 −0.0000 | 0.85 | 4.182 | 9 |
| 69 | F 9 | −0.0000 −0.0058 −0.0191 | 0.71 | 3.504 | 11 |
| 70 | F 11 | −0.0105 0.0170 −0.0000 | 0.52 | 2.929 | 9 |
| 71 | F 11 | −0.0105 −0.0170 −0.0000 | 2.02 | 9.797 | 9 |
| 72 | F 11 | −0.0000 −0.0058 −0.0191 | 1.52 | 7.497 | 11 |
| 73 | F 13 | −0.0105 0.0170 −0.0000 | 0.52 | 2.641 | 11 |
| 74 | F 13 | −0.0105 −0.0170 −0.0000 | 1.84 | 9.055 | 9 |
| 75 | F 13 | −0.0000 −0.0058 −0.0191 | 1.41 | 6.897 | 9 |
| 76 | F 15 | −0.0105 0.0170 −0.0000 | 2.49 | 12.220 | 9 |
| 77 | F 15 | −0.0105 −0.0170 −0.0000 | 2.34 | 11.470 | 11 |
| 78 | F 15 | −0.0000 −0.0058 −0.0191 | 2.36 | 11.723 | 9 |
| 79 | F 19 | −0.0105 0.0170 −0.0000 | 0.59 | 2.923 | 9 |
| 80 | F 19 | −0.0105 −0.0170 −0.0000 | 2.23 | 11.204 | 11 |
| 81 | F 19 | −0.0000 −0.0058 −0.0191 | 0.99 | 5.064 | 9 |
| 82 | F 23 | −0.0105 0.0170 −0.0000 | 2.25 | 10.817 | 9 |
| 83 | F 23 | −0.0105 −0.0170 −0.0000 | 0.44 | 2.054 | 11 |
| 84 | F 23 | −0.0000 −0.0058 −0.0191 | 1.32 | 6.675 | 11 |
| 85 | F 27 | −0.0105 0.0170 −0.0000 | 2.38 | 11.950 | 9 |
| 86 | F 27 | −0.0105 −0.0170 −0.0000 | 2.47 | 12.235 | 9 |
| 87 | F 27 | −0.0000 −0.0058 −0.0191 | 2.31 | 11.763 | 9 |
| 88 | F 33 | −0.0105 0.0170 −0.0000 | 2.02 | 10.089 | 9 |
| 89 | F 33 | −0.0105 −0.0170 −0.0000 | 2.01 | 10.288 | 11 |
| 90 | F 33 | −0.0000 −0.0058 −0.0191 | 2.69 | 13.696 | 9 |
| 91 | F 47 | −0.0105 0.0170 −0.0000 | 0.43 | 2.151 | 10 |
| 92 | F 47 | −0.0105 −0.0170 −0.0000 | 2.28 | 11.376 | 9 |
| 93 | F 47 | −0.0000 −0.0058 −0.0191 | 1.26 | 6.657 | 9 |
| 94 | F 51 | −0.0105 0.0170 −0.0000 | 2.16 | 10.835 | 9 |
| 95 | F 51 | −0.0105 −0.0170 −0.0000 | 0.70 | 3.293 | 9 |
| 96 | F 51 | −0.0000 −0.0058 −0.0191 | 1.04 | 5.515 | 9 |
| 97 | Pr 57 | −0.0105 0.0170 −0.0000 | 3.52 | 17.700 | 9 |
| 98 | Pr 57 | −0.0105 −0.0170 −0.0000 | 3.17 | 15.815 | 9 |
| 99 | Pr 57 | −0.0000 −0.0058 −0.0191 | 3.37 | 16.769 | 9 |
| 100 | Tb 61 | −0.0105 0.0170 −0.0000 | 3.44 | 17.006 | 9 |
| 101 | Tb 61 | −0.0105 −0.0170 −0.0000 | 3.70 | 18.610 | 9 |
| 102 | Tb 61 | −0.0000 −0.0058 −0.0191 | 3.14 | 15.650 | 9 |
| 103 | Hf 65 | −0.0105 0.0170 −0.0000 | 6.40 | 32.057 | 9 |
| 104 | Hf 65 | −0.0105 −0.0170 −0.0000 | 6.44 | 31.948 | 9 |
| 105 | Hf 65 | −0.0000 −0.0058 −0.0191 | 6.60 | 33.213 | 9 |
| 106 | Hf 69 | −0.0105 0.0170 −0.0000 | 6.44 | 31.935 | 9 |
| 107 | Hf 69 | −0.0105 −0.0170 −0.0000 | 6.34 | 31.978 | 11 |
| 108 | Hf 69 | −0.0000 −0.0058 −0.0191 | 6.50 | 33.266 | 9 |

## The run that the report quotes

```
DAV:   3    -0.108531465633E+04   -0.83433E-02   -0.83654E-01  1064   0.268E+00    0.332E+00
DAV:   4    -0.108527979400E+04    0.34862E-01   -0.23433E-01  1064   0.194E+00    0.312E+00
DAV:   5    -0.108527836583E+04    0.14282E-02   -0.21353E-02  1120   0.590E-01    0.254E+00
DAV:   6    -0.108527822798E+04    0.13785E-03   -0.16247E-03  1040   0.173E-01    0.224E-01
DAV:   7    -0.108527816976E+04    0.58217E-04   -0.21584E-04  1272   0.734E-02    0.699E-02
DAV:   8    -0.108527815859E+04    0.11169E-04   -0.28598E-05  1000   0.193E-02    0.804E-02
DAV:   9    -0.108527815981E+04   -0.12175E-05   -0.58981E-06   616   0.162E-02
   1 F= -.10852782E+04 E0= -.10852782E+04  d E =-.973863E-31
```

```
  FREE ENERGIE OF THE ION-ELECTRON SYSTEM (eV)
  ---------------------------------------------------
  free  energy   TOTEN  =     -1085.27815981 eV

  energy  without entropy=    -1085.27815981  energy(sigma->0) =    -1085.27815981
 POSITION                                       TOTAL-FORCE (eV/Angst)
 -----------------------------------------------------------------------------------
      5.37879      1.44830      0.93912         0.003686      0.001545      0.007009
      5.36521     -7.64865      0.93884         0.008933      0.001800      0.013605
      3.34431      2.58881      2.90444        -0.014009      0.001503      0.011749
      8.97171      2.58932      2.90517         0.004509      0.004280      0.001551
      4.14862      3.97561      0.57344        -0.001106      0.001939      0.008324
      4.13504     -5.12134      0.57317        -0.000028      0.002597      0.008313
      5.31555      4.35675      4.99088        -0.009875      0.000446     -0.008124
      5.30197     -4.74021      4.99060        -0.066392      0.012430     -0.049116
      5.04574      8.90825      8.33896         0.003341     -0.005094     -0.001495
      5.03216     -0.18870      8.33868        -0.001835      0.000593     -0.000656
      2.51768      4.72201      4.55383         0.064885      0.059953     -0.105244
      8.14509      4.72253      4.55457         0.005003      0.006412     -0.008319
      2.51084      1.74383      0.51256        -0.006309      0.000252      0.013530
      8.13825      1.74434      0.51330        -0.003096      0.000754      0.004451
      6.86521     -3.54203      6.89644         0.014107     -0.128098     -0.091739
      6.87879      5.55492      6.89672         0.002952     -0.000394     -0.001351
      7.12521     -0.66376     10.26333         0.000709      0.008693      0.014087
      7.13879      8.43319     10.26361         0.000674      0.004620      0.007367
      5.81124     -2.93965      9.36411        -0.011194     -0.000805      0.013073
      5.82482      6.15730      9.36439         0.000393     -0.001968      0.000346
      5.46259      6.25151      1.47266        -0.004943     -0.002525      0.009664
      5.44901     -2.84544      1.47238        -0.003194     -0.002708      0.009565
      3.13842      6.45208      8.94834         0.010872      0.001070      0.010547
      8.76583      6.45259      8.94908        -0.000452      0.001160      0.000093
      8.13541     -3.14023      1.88843         0.002275     -0.007659      0.014053
      2.50800     -3.14074      1.88769         0.004465     -0.005321      0.009878
      4.12048      3.86636      9.35811         0.006252      0.005806      0.006511
      9.74789      3.86688      9.35884        -0.003641      0.005744      0.005584
      5.95828     -1.04489      5.84589        -0.010047      0.009441     -0.013692
      5.97186      8.05206      5.84617         0.000801      0.004105     -0.007567
      7.92952      0.72305      7.93234         0.003033      0.004269     -0.000701
      2.30212      0.72253      7.93160         0.001734     -0.010524     -0.000033
      9.90070      1.13921      6.04362         0.000193     -0.005156     -0.013906
      4.27329      1.13870      6.04289        -0.003442     -0.005859     -0.011903
      5.89504      1.86355      9.89765         0.004166     -0.003861      0.007722
      5.90862     10.96051      9.89793         0.003502     -0.008357      0.013224
      6.22809     -5.59640      2.49781         0.008722     -0.000091      0.020927
      6.24167      3.50055      2.49809        -0.005706      0.003876      0.002240
      8.76299      1.56802     10.32421        -0.006528     -0.002760      0.010889
      3.13558      1.56751     10.32348        -0.004199     -0.003441      0.009502
      8.75615     -1.41016      6.28294         0.014018      0.003516     -0.012218
      3.12874     -1.41067      6.28220         0.002875     -0.002545     -0.005196
      7.15335     -0.55451      1.47867        -0.001279      0.000908      0.006766
      1.52594     -0.55502      1.47793        -0.001038      0.009494      0.012196
      1.37313      2.17264      4.79315         0.000621     -0.174427     -0.120735
      7.00054      2.17316      4.79389         0.001507      0.000369     -0.003842
      5.39916      9.48650      3.51410         0.013187      0.011009     -0.007225
      5.38558      0.38954      3.51382        -0.000189      0.000408     -0.005518
      5.87467     -6.17464      7.32267         0.050975      0.038051     -0.095108
      5.88825      2.92231      7.32295         0.005378      0.003858     -0.002863
      8.29658      0.01976      3.83811         0.005160      0.001153     -0.003856
      2.66917      0.01925      3.83738        -0.008586      0.012068     -0.006509
      2.97725      3.29210      6.99866        -0.086854      0.014013     -0.073856
      8.60466      3.29261      6.99940        -0.012016      0.002772     -0.006426
      4.40862      6.85389      3.94033        -0.004188     -0.008680     -0.006604
      4.39504     -2.24307      3.94006        -0.002325     -0.009185     -0.006521
      6.99945     -1.38972      7.96002        -0.005165     -0.056366     -0.017918
      7.01303      7.70723      7.96030        -0.001399      0.004749      0.008538
      4.27438      4.70158      2.87675         0.040163      0.013310     -0.030843
      4.26080     -4.39538      2.87648        -0.034052      0.017757     -0.030861
      1.47053      1.48994      2.53649         0.002293     -0.044704     -0.067467
      7.09794      1.49045      2.53722        -0.001080     -0.005647     -0.002844
      9.80330      1.82192      8.30029         0.033156      0.026117     -0.013846
      4.17589      1.82141      8.29955        -0.025200      0.024934     -0.014958
      7.05509     -2.26026      0.44930         0.001478      0.007718     -0.030925
      7.06867      6.83669      0.44958        -0.000248      0.006666     -0.032190
      4.21874      5.57211     10.38747        -0.007782     -0.009074     -0.034271
      4.20516     -3.52484     10.38720         0.010996     -0.009408     -0.034002
      1.38126      3.81355      5.90181         0.006134      0.191095      0.629416
      7.00870      3.81991      5.92168         0.000866     -0.009890      0.019527
      9.89254     -0.50754      4.91583        -0.019308     -0.005280      0.035763
      4.26513     -0.50805      4.91510         0.022690     -0.003427      0.034436
 -----------------------------------------------------------------------------------
    total drift:                                0.000091     -0.001741     -0.000945
```

## Frequencies at the wave vectors that the supercell holds, in THz

(0.500, 0.500, 0.000): 1.38 1.57 1.61 1.67 1.87 1.94 2.09 2.23 2.23 2.32 2.41 2.51 2.52 2.62 2.62 2.79 3.08 3.13 3.14 3.21 3.51 3.51 3.57 3.62 3.82 3.88 3.93 4.00 4.12 4.13 4.18 4.19 4.36 4.38 4.49 4.52 4.67 4.73 4.84 4.94 4.95 4.98 5.01 5.11 5.27 5.32 5.36 5.41 5.64 5.65 5.74 6.06 6.33 6.34 6.45 6.50 6.61 6.68 6.87 6.93 6.93 6.98 6.99 7.12 7.40 7.46 7.56 7.58 7.91 8.02 8.04 8.04 8.41 8.42 8.46 8.55 8.67 8.79 8.80 8.82 12.32 12.35 12.45 12.49 14.40 14.43 14.45 14.51 14.59 14.63 14.66 14.71 15.25 15.31 15.38 15.41 15.49 15.56 15.61 15.69 17.98 18.00 18.24 18.32 19.26 19.29 19.31 19.31
